# Excerpts of the magnetic runs: BeCr2Pt2F12 (part 1 of 3)

The nominal charges in BeCr2Pt2F12 are Be +2, Cr +3, Pt +2 and F -1.

Starting structure, polymorph F1 (state F1-1), as r²SCAN+rVV10 relaxed it
atoms  volume (Å³ an atom)
51     12.253

Our DFT code, linear response in r²SCAN+U, polymorph F1, in a first state, with U in = Cr 4.0 eV, Pt 4.0 eV, cell repeated 1×1×1
Crystal: 51 atoms, lattice volume = 624.909 Å³
Cr (atom 39 and its equivalents): n₀ = 3.9179, χ₀ = -0.1541 eV⁻¹, χ = -0.1057 eV⁻¹, U = 2.975 eV
Cr (atom 40 and its equivalents): n₀ = 3.9071, χ₀ = -0.1501 eV⁻¹, χ = -0.1042 eV⁻¹, U = 2.937 eV
Cr (atom 41 and its equivalents): n₀ = 3.9284, χ₀ = -0.1589 eV⁻¹, χ = -0.1073 eV⁻¹, U = 3.029 eV
Cr (atom 42 and its equivalents): n₀ = 3.9283, χ₀ = -0.1589 eV⁻¹, χ = -0.1072 eV⁻¹, U = 3.030 eV
Cr (atom 43 and its equivalents): n₀ = 3.9174, χ₀ = -0.1540 eV⁻¹, χ = -0.1056 eV⁻¹, U = 2.970 eV
Cr (atom 44 and its equivalents): n₀ = 3.9283, χ₀ = -0.1589 eV⁻¹, χ = -0.1072 eV⁻¹, U = 3.029 eV
Pt (atom 45 and its equivalents): n₀ = 8.4165, χ₀ = -0.1128 eV⁻¹, χ = -0.0857 eV⁻¹, U = 2.798 eV
Pt (atom 46 and its equivalents): n₀ = 8.4168, χ₀ = -0.1128 eV⁻¹, χ = -0.0857 eV⁻¹, U = 2.800 eV
(the other sites' lines are left out, though they count in each element's mean)

Our DFT code, linear response in r²SCAN+U, polymorph F1, in the lowest state of the search below, with U in = Cr 2.99 eV, Pt 2.78 eV, cell repeated 1×1×1
Crystal: 51 atoms, lattice volume = 624.909 Å³
Cr (atom 39 and its equivalents): n₀ = 3.9466, χ₀ = -0.1618 eV⁻¹, χ = -0.1089 eV⁻¹, U = 2.998 eV
Cr (atom 40 and its equivalents): n₀ = 3.9347, χ₀ = -0.1549 eV⁻¹, χ = -0.1069 eV⁻¹, U = 2.899 eV
Cr (atom 41 and its equivalents): n₀ = 3.9582, χ₀ = -0.1679 eV⁻¹, χ = -0.1108 eV⁻¹, U = 3.065 eV
Cr (atom 42 and its equivalents): n₀ = 3.9581, χ₀ = -0.1678 eV⁻¹, χ = -0.1108 eV⁻¹, U = 3.062 eV
Cr (atom 43 and its equivalents): n₀ = 3.9462, χ₀ = -0.1615 eV⁻¹, χ = -0.1089 eV⁻¹, U = 2.991 eV
Cr (atom 44 and its equivalents): n₀ = 3.9581, χ₀ = -0.1679 eV⁻¹, χ = -0.1108 eV⁻¹, U = 3.063 eV
Pt (atom 45 and its equivalents): n₀ = 8.4134, χ₀ = -0.1250 eV⁻¹, χ = -0.0926 eV⁻¹, U = 2.786 eV
Pt (atom 46 and its equivalents): n₀ = 8.4138, χ₀ = -0.1250 eV⁻¹, χ = -0.0926 eV⁻¹, U = 2.787 eV
(the other sites' lines are left out, though they count in each element's mean)

U by element, polymorph F1. The U used comes from the state before the last search, as the mean over that element's sites, and the last column is how far it moves when recalculated in that search's lowest state
element  U used (eV)  from             change (eV)
Cr       2.99         linear response  0.02
Pt       2.78         linear response  -0.02

Occupation-matrix control in r²SCAN+U, polymorph F1, Cr with 3 electrons: 12 of 12 starts converged, and the lowest 11 end within 1 meV an ion of each other
above lowest (eV an ion)  gap (eV)  moments (μB)
0.0000                    2.72      Cr |m| 2.42 to 2.42 Pt |m| 0.00 to 0.01

Occupation-matrix control in r²SCAN+U, polymorph F1, Pt with 8 electrons: 12 of 12 starts converged, and the lowest 12 end within 1 meV an ion of each other
above lowest (eV an ion)  gap (eV)  moments (μB)
0.0000                    2.72      Cr |m| 2.42 to 2.42 Pt |m| 0.00 to 0.01

U-ramping in r²SCAN+U, polymorph F1
share of U  E (eV)         gap (eV)
0           -124967.80347  1.605
0.1         -124966.33121  1.711
0.2         -124964.87572  1.831
0.4         -124962.00879  2.047
0.6         -124959.19973  2.264
0.8         -124956.44558  2.498
1           -124953.74395  2.731

The routes to the ground state at that U, polymorph F1. Each is named for its start, which the run is free to leave. The fillings tried have the nominal charge's count of electrons, or one within an electron of it. Where none of them beat the state that the search began with, an element's lowest filling is that state's
route                          E (eV)         gap (eV)  moments (μB)
lowest of all                  -124953.74434  2.718     Cr +2.42,+2.42,+2.42,+2.42,+2.42,+2.42 Pt +0.00,+0.00,+0.01,+0.00,+0.00,+0.01
each element's lowest filling  -124953.74434  2.717     Cr +2.42,+2.42,+2.42,+2.42,+2.42,+2.42 Pt +0.00,+0.00,+0.01,+0.00,+0.00,+0.01
Our code's search              -124953.74434  2.718     Cr +2.42,+2.42,+2.42,+2.42,+2.42,+2.42 Pt +0.00,+0.00,+0.01,+0.00,+0.00,+0.01
U-ramping                      -124953.74395  2.731     Cr -2.42,+2.42,+2.42,-2.42,-2.42,+2.42 Pt -0.00,+0.00,-0.01,+0.00,-0.00,+0.01

Unlike fillings after relaxation of the cell and atoms in r²SCAN+U+D4, polymorph F1. The spin orders are calculated on filling 2
state      atoms  volume (Å³ an atom)  space group  E (eV)         gap (eV)  moments (μB)
filling 1  51     12.488               P1           -124957.04686  2.611     Cr +2.43,+2.43,+2.43,+2.43,+2.43,+2.43 Pt +0.00,+0.00,+0.01,+0.00,+0.00,+0.01
filling 2  51     12.488               P1           -124957.04686  2.611     Cr +2.43,+2.43,+2.43,+2.43,+2.43,+2.43 Pt +0.00,+0.00,+0.01,+0.00,+0.00,+0.01

The primitive cell to which the supercells and wavevectors below refer, and its spins, polymorph F1
a =   3.8420  -0.0018  -0.0063  (Å; length 3.842)
b =  -1.8903   4.4722  -0.0031  (Å; length 4.855)
c =  -0.6485  -2.4163  37.0776  (Å; length 37.162)
element  fractional position   moment (μB)
Cr       0.6507 0.7816 0.2407  +2.43
Cr       0.5172 0.5603 0.0765  +2.43
Cr       0.8165 0.1376 0.6004  +2.43
Cr       0.6346 0.8533 0.3839  +2.43
Cr       0.9697 0.4979 0.9603  +2.43
Cr       0.7952 0.2059 0.7433  +2.43

Collinear spin orders in r²SCAN+U, polymorph F1: the lowest 14 of 38, each against parallel spins in its own supercell (rows of the matrix on the primitive cell)
supercell    spins         above parallel (meV a primitive cell)  gap (eV)
200/010/001  uuduuddduddu  -77.005                                3.03
200/010/001  udduudduuddu  -76.980                                3.03
200/010/001  uuuuuudddddd  -76.965                                3.03
101/011/002  uudddudduuud  -76.151                                3.07
110/020/001  udddduduuuud  -76.149                                3.07
101/011/002  udududdududu  -76.125                                3.07
101/011/002  uuudddddduuu  -76.110                                3.07
110/020/001  ududddduduuu  -76.106                                3.07
101/011/002  uuuudddddduu  -75.335                                3.07
200/010/001  uuududdddudu  -74.960                                3.06
200/010/001  udududdududu  -74.936                                3.06
200/010/001  uudduudduudd  -74.922                                3.06
200/010/001  uddduuduuudd  -74.897                                3.06
101/011/002  uuuududdddud  -74.571                                3.07

The order that is called the lowest from here on, polymorph F1
uuduuddduddu in 200/010/001

Heisenberg fit, E = −Σ J s·s′ over pairs of unit spins within 8.75 Å, polymorph F1: 38 orders, rms energy 50.149 meV, rms miss of an order that is left out 0.739 meV
pair   distance (Å)  pairs a cell  J (meV)         error (meV)
Cr–Cr  3.84–3.84     6             -6.480          0.022
Cr–Cr  4.71–4.72     2             0.102           0.119
Cr–Cr  4.86–4.88     12            0.043           0.058
Cr–Cr  5.31–5.32     2             0.050           0.066
Cr–Cr  6.11–6.11     1             0.066           0.117
Cr–Cr  6.20–6.21     2             -0.034          0.133
Cr–Cr  6.37–6.38     2             0.015           0.154
Cr–Cr  6.73–6.73     2             not determined
Cr–Cr  7.09–7.14     4             0.167           0.064
Cr–Cr  7.18–7.21     3             not determined
Cr–Cr  7.23–7.28     10            0.041           0.056
Cr–Cr  7.29–7.33     11            0.032           0.057
Cr–Cr  7.46–7.49     2             not determined
Cr–Cr  7.68–7.68     6             not determined
Cr–Cr  8.06–8.08     2             not determined
Cr–Cr  8.14–8.14     2             not determined




Classical Monte Carlo on the fitted couplings, without anisotropy, polymorph F1. Those that aren't determined keep the damped fit's own values. The order parameter m is the root of the spins' share in their strongest wavevector, and the other columns are the largest cell's. χ is from the net moment's mean square with nothing subtracted, so in a cell with a net moment it grows with the cell
T (K)  m, 960 spins  m, 2016 spins  m, 3840 spins  C (k_B a spin)  χ (μB/T a spin)  net moment / saturation  wavevector
1.53   0.757         0.708          0.680          0.89            0.00931          0.002                    0.5 0.25 0.5
2      0.693         0.644          0.681          1.36            0.00895          0.002                    0.5 0.25 0.5
2.52   0.692         0.616          0.628          1.02            0.00959          0.002                    0.5 0.25 0.5
3.34   0.614         0.590          0.692          1.08            0.0089           0.002                    0.5 0.25 0.5
4.44   0.559         0.576          0.577          1.09            0.00909          0.003                    0.5 0.25 0.5
5.49   0.506         0.491          0.520          1.18            0.00898          0.003                    0.5 0.25 0.5
7.28   0.439         0.391          0.392          1.15            0.0097           0.003                    0.5 0.25 0
9.66   0.394         0.321          0.300          1.43            0.00919          0.004                    0.5 0.25 0
11.9   0.363         0.298          0.245          1.15            0.00922          0.004                    0.5 0.312 0

Peaks in that Monte Carlo, polymorph F1
spins  peak of m's variance (K)  maximum of smoothed C (K)  its height (k_B a spin)
960    2.19                      11.9                       1.09
2016   2.73                      13.8                       1.14
3840   5.07                      9.66                       1.19
peak of m's variance for 8 sets of couplings drawn from the fit's errors, each cooled through half as many temperatures, 960 spins (K): 4.26, 2.42, 4.81, 3.63, 1.32, 1.71, 4.32, 4.75
their standard deviation (K): 1.39
m at the lowest temperature (1.08 K), from the smallest cell to the largest: 0.767, 0.735, 0.742
the largest cell's strongest wavevector at the 24 temperatures below the peak: 0.5 0.25 0.5 at 18; 0.5 0.25 0 at 6
its highest m there: 0.752
changes of that wavevector where m > 0.7: 1.24–1.43 K, [0.5, 0.25, 0.0] to [0.5, 0.25, 0.5]

The lowest order after its own relaxation in r²SCAN+U+D4, polymorph F1. A supercell has its own k-mesh, so this energy doesn't compare with the primitive cell's
state         atoms  volume (Å³ an atom)  space group  E (eV)         gap (eV)  moments (μB)
lowest order  102    12.478               P1           -249914.26132  3.031     Cr |m| 2.43 to 2.43 Pt |m| 0.00 to 0.01



Our DFT code, the lowest of the runs with spin–orbit coupling, polymorph F1. Fully relativistic potentials give this energy a zero of its own.
  R²SCAN+U gives a shell that isn't half full too little orbital moment, in an f shell by several times, so its orbital and total
  moments here are unreliable
Magnetization: |M| = 0.0000 μB,  M = (-0.0000, +0.0000, +0.0000) μB
E sigma→0 (E₀):  -249594.431153 eV
--- Hubbard shell moments (per corrected site; Tr N in electrons; μ in μ_B) ---
  shell 0 (Cr): Tr N=3.9424  μ_S=(+2.7808, +0.0001, +0.0000)  μ_L=(-0.0222, +0.0004, +0.0001)  μ=(+2.7586, +0.0005, +0.0001)
  shell 1 (Cr): Tr N=3.9293  μ_S=(+2.7799, -0.0001, -0.0000)  μ_L=(-0.0290, +0.0008, +0.0001)  μ=(+2.7509, +0.0007, +0.0001)
  shell 2 (Cr): Tr N=3.9548  μ_S=(-2.7820, +0.0000, +0.0000)  μ_L=(+0.0155, +0.0001, +0.0000)  μ=(-2.7665, +0.0001, +0.0001)
  shell 3 (Cr): Tr N=3.9549  μ_S=(+2.7825, +0.0001, +0.0000)  μ_L=(-0.0155, +0.0015, +0.0005)  μ=(+2.7669, +0.0016, +0.0005)
  shell 4 (Cr): Tr N=3.9419  μ_S=(+2.7801, -0.0000, -0.0001)  μ_L=(-0.0224, -0.0010, -0.0002)  μ=(+2.7577, -0.0011, -0.0003)
  (the other shells' lines are left out)

Our DFT code, high-frequency dielectric tensor by linear response in HSE06, polymorph F1, and the hybrid's share of exact exchange
  2.658   -0.063   -0.002
 -0.063    2.630    0.041
 -0.002    0.041    2.859
3 / trace = 3 / 8.147 = 0.368

On the structure relaxed in r2SCAN+EpsX+D4, polymorph F1 (102 atoms, P1, 12.251 Å³ an atom). The gaps are between the points of a coarse k-mesh, and so are upper limits
method and order                E (eV)         gap (eV)  net moment (μB)  moments (μB)
r2SCAN+EpsX+D4, lowest order    -249827.00842  5.989     0.0              Cr |m| 2.44 to 2.45 Pt |m| 0.00 to 0.00
r2SCAN+EpsX+D4, parallel spins  -249826.86289  5.923     36.0             Cr |m| 2.44 to 2.45 Pt |m| 0.00 to 0.00
HSE06+D4, lowest order          -249615.36382  3.406     0.0              Cr |m| 2.40 to 2.41 Pt |m| 0.00 to 0.01

The lowest order's own cell after that relaxation, and its moments over 0.3 μB, polymorph F1
a =   1.8655  -4.4613  -0.0018  (Å; length 4.836)
b =  -5.7195  -4.4584  -0.0036  (Å; length 7.252)
c =   0.5716   2.3410 -36.9326  (Å; length 37.011)
element  fractional position   moment (μB)
Cr       0.0463 0.1810 0.7593  +2.44
Cr       0.1939 0.2417 0.9237  +2.45
Cr       0.7678 0.0957 0.3997  -2.44
Cr       0.9687 0.1819 0.6159  +2.44
Cr       0.4816 0.0137 0.0398  +2.44
Cr       0.6911 0.0999 0.2567  -2.44
Cr       0.5463 0.6810 0.7593  -2.44
Cr       0.6939 0.7418 0.9237  -2.45
Cr       0.2678 0.5957 0.3997  +2.44
Cr       0.4687 0.6819 0.6159  -2.44
Cr       0.9816 0.5137 0.0398  -2.44
Cr       0.1911 0.5999 0.2567  +2.44

Starting structure, polymorph S1, as r²SCAN+rVV10 relaxed it
atoms  volume (Å³ an atom)
34     12.241

Our DFT code, linear response in r²SCAN+U, polymorph S1, in a first state, with U in = Cr 4.0 eV, Pt 4.0 eV, cell repeated 2×1×1
Crystal: 68 atoms, lattice volume = 832.394 Å³
Cr (atom 26 and its equivalents): n₀ = 3.9187, χ₀ = -0.1564 eV⁻¹, χ = -0.1057 eV⁻¹, U = 3.066 eV
Cr (atom 27 and its equivalents): n₀ = 3.9188, χ₀ = -0.1564 eV⁻¹, χ = -0.1057 eV⁻¹, U = 3.066 eV
Cr (atom 28 and its equivalents): n₀ = 3.9182, χ₀ = -0.1565 eV⁻¹, χ = -0.1057 eV⁻¹, U = 3.066 eV
Cr (atom 29 and its equivalents): n₀ = 3.9181, χ₀ = -0.1565 eV⁻¹, χ = -0.1057 eV⁻¹, U = 3.067 eV
Pt (atom 30 and its equivalents): n₀ = 8.4154, χ₀ = -0.1132 eV⁻¹, χ = -0.0860 eV⁻¹, U = 2.777 eV
Pt (atom 31 and its equivalents): n₀ = 8.4154, χ₀ = -0.1132 eV⁻¹, χ = -0.0860 eV⁻¹, U = 2.777 eV
Pt (atom 32 and its equivalents): n₀ = 8.4160, χ₀ = -0.1133 eV⁻¹, χ = -0.0861 eV⁻¹, U = 2.775 eV
Pt (atom 33 and its equivalents): n₀ = 8.4160, χ₀ = -0.1133 eV⁻¹, χ = -0.0861 eV⁻¹, U = 2.775 eV

Our DFT code, linear response in r²SCAN+U, polymorph S1, in the lowest state of the search below, with U in = Cr 3.07 eV, Pt 2.78 eV, cell repeated 2×1×1
Crystal: 68 atoms, lattice volume = 832.394 Å³
Cr (atom 26 and its equivalents): n₀ = 3.9452, χ₀ = -0.1635 eV⁻¹, χ = -0.1087 eV⁻¹, U = 3.081 eV
Cr (atom 27 and its equivalents): n₀ = 3.9453, χ₀ = -0.1635 eV⁻¹, χ = -0.1087 eV⁻¹, U = 3.081 eV
Cr (atom 28 and its equivalents): n₀ = 3.9447, χ₀ = -0.1636 eV⁻¹, χ = -0.1087 eV⁻¹, U = 3.081 eV
Cr (atom 29 and its equivalents): n₀ = 3.9446, χ₀ = -0.1636 eV⁻¹, χ = -0.1087 eV⁻¹, U = 3.081 eV
Pt (atom 30 and its equivalents): n₀ = 8.4124, χ₀ = -0.1256 eV⁻¹, χ = -0.0931 eV⁻¹, U = 2.762 eV
Pt (atom 31 and its equivalents): n₀ = 8.4124, χ₀ = -0.1256 eV⁻¹, χ = -0.0931 eV⁻¹, U = 2.762 eV
Pt (atom 32 and its equivalents): n₀ = 8.4127, χ₀ = -0.1257 eV⁻¹, χ = -0.0932 eV⁻¹, U = 2.760 eV
Pt (atom 33 and its equivalents): n₀ = 8.4127, χ₀ = -0.1257 eV⁻¹, χ = -0.0932 eV⁻¹, U = 2.760 eV

U by element, polymorph S1. The U used comes from the state before the last search, as the mean over that element's sites, and the last column is how far it moves when recalculated in that search's lowest state
element  U used (eV)  from             change (eV)
Cr       3.07         linear response  0.01
Pt       2.78         linear response  -0.02

Occupation-matrix control in r²SCAN+U, polymorph S1, Cr with 3 electrons: 12 of 12 starts converged, and the lowest 10 end within 1 meV an ion of each other
above lowest (eV an ion)  gap (eV)  moments (μB)
0.0000                    2.77      Cr |m| 2.42 to 2.42 Pt |m| 0.00 to 0.00

Occupation-matrix control in r²SCAN+U, polymorph S1, Pt with 8 electrons: 12 of 12 starts converged, and the lowest 12 end within 1 meV an ion of each other
above lowest (eV an ion)  gap (eV)  moments (μB)
0.0000                    2.77      Cr |m| 2.42 to 2.42 Pt |m| 0.00 to 0.00

U-ramping in r²SCAN+U, polymorph S1
share of U  E (eV)        gap (eV)
0           -83311.96525  1.653
0.1         -83310.968    1.76
0.2         -83309.98158  1.867
0.4         -83308.0398   2.084
0.6         -83306.13749  2.307
0.8         -83304.27267  2.538
1           -83302.44375  2.774

The routes to the ground state at that U, polymorph S1. Each is named for its start, which the run is free to leave. The fillings tried have the nominal charge's count of electrons, or one within an electron of it. Where none of them beat the state that the search began with, an element's lowest filling is that state's
route                          E (eV)        gap (eV)  moments (μB)
lowest of all                  -83302.44375  2.772     Cr +2.42,+2.42,+2.42,+2.42 Pt +0.00,+0.00,+0.00,+0.00
each element's lowest filling  -83302.44375  2.773     Cr +2.42,+2.42,+2.42,+2.42 Pt +0.00,+0.00,+0.00,+0.00
Our code's search              -83302.44375  2.772     Cr +2.42,+2.42,+2.42,+2.42 Pt +0.00,+0.00,+0.00,+0.00
U-ramping                      -83302.44375  2.774     Cr +2.42,+2.42,+2.42,+2.42 Pt +0.00,+0.00,+0.00,+0.00

Unlike fillings after relaxation of the cell and atoms in r²SCAN+U+D4, polymorph S1. The spin orders are calculated on filling 1
state      atoms  volume (Å³ an atom)  space group  E (eV)        gap (eV)  moments (μB)
filling 1  34     12.461               C2           -83304.66823  2.622     Cr +2.43,+2.43,+2.43,+2.43 Pt +0.00,+0.00,+0.00,+0.00
filling 2  34     12.436               C2           -83299.50095  3.022     Cr +0.82,+0.82,+0.82,+0.82 Pt -0.00,-0.00,-0.00,-0.00

The same in HSE06+D4, polymorph S1
state      E (eV)        gap (eV)  moments (μB)
filling 1  -83205.08252  2.993     Cr +2.44,+2.44,+2.44,+2.44 Pt +0.00,+0.00,+0.00,+0.00
filling 2  -83200.46752  3.404     Cr +0.82,+0.82,+0.82,+0.82 Pt -0.00,-0.00,-0.00,-0.00

The primitive cell to which the supercells and wavevectors below refer, and its spins, polymorph S1
a =   0.0001   3.8419  -0.0001  (Å; length 3.842)
b =  -0.5794  -0.0002   8.8699  (Å; length 8.889)
c =  12.4312  -1.9207   0.0236  (Å; length 12.579)
element  fractional position   moment (μB)
Cr       0.5556 0.7341 0.8260  +2.43
Cr       0.7298 0.2654 0.1742  +2.43
Cr       0.0860 0.2335 0.8257  +2.43
Cr       0.2602 0.7660 0.1745  +2.43

Collinear spin orders in r²SCAN+U, polymorph S1: the lowest 14 of 30, each against parallel spins in its own supercell (rows of the matrix on the primitive cell)
supercell    spins     above parallel (meV a primitive cell)  gap (eV)
101/011/002  ududdudu  -50.975                                3.08
101/011/002  uuuudddd  -50.859                                3.08
101/010/002  ududdudu  -50.858                                3.09
101/010/002  udduduud  -50.748                                3.09
101/010/002  uduududd  -50.669                                3.09
101/010/002  uudddduu  -50.635                                3.09
101/010/002  uuuudddd  -50.512                                3.09
101/011/002  uudddduu  -50.510                                3.10
101/011/002  udduduud  -50.392                                3.10
101/010/002  uuuddudu  -37.894                                2.69
101/010/002  udduduuu  -37.815                                2.68
101/010/002  uuuddduu  -37.767                                2.68
101/010/002  uuuuuddd  -37.710                                2.69
100/010/002  ududdudu  0.054                                  2.66

The order that is called the lowest from here on, polymorph S1
ududdudu in 101/011/002

Heisenberg fit, E = −Σ J s·s′ over pairs of unit spins within 8.75 Å, polymorph S1: 30 orders, rms energy 31.013 meV, rms miss of an order that is left out 0.120 meV
pair   distance (Å)  pairs a cell  J (meV)         error (meV)
Cr–Cr  3.84–3.84     4             -6.452          0.006
Cr–Cr  4.69–4.69     2             0.070           0.013
Cr–Cr  4.78–4.79     4             0.051           0.043
Cr–Cr  4.80–4.80     2             0.077           0.044
Cr–Cr  4.88–4.89     4             0.070           0.064
Cr–Cr  6.19–6.20     3             0.030           0.011
Cr–Cr  6.21–6.21     1             0.030           0.024
Cr–Cr  7.11–7.11     2             -0.009          0.043
Cr–Cr  7.18–7.19     4             not determined
Cr–Cr  7.29–7.31     10            0.001           0.004
Cr–Cr  7.37–7.37     4             not determined
Cr–Cr  7.68–7.68     4             not determined
Cr–Cr  8.12–8.12     2             0.007           0.012

Our DFT code, HSE06, polymorph S1, the lowest order, run in supercell 101/011/002
Crystal: 68 atoms, lattice volume = 847.358 Å³
Magnetization: 0.0000 μB (300.0000 up, 300.0000 down)
Absolute magnetization: 25.0070 μB (∫|ρ↑−ρ↓|, with the PAW one-centre terms)
E sigma→0 (E₀):  -166401.047510 eV

Our DFT code, HSE06, polymorph S1, a rival (uuuudddd in 101/011/002), run in supercell 101/011/002
Crystal: 68 atoms, lattice volume = 847.358 Å³
Magnetization: 0.0000 μB (300.0000 up, 300.0000 down)
Absolute magnetization: 25.0063 μB (∫|ρ↑−ρ↓|, with the PAW one-centre terms)
E sigma→0 (E₀):  -166401.047243 eV

That rival above the lowest order, polymorph S1. It is the closest among the orders that fit one supercell with the lowest, kept their moments before the hybrid and differ from it in the fitted pairs' alignments. The hybrid's difference is rounded to a hundredth of a meV
functional  meV a primitive cell
r²SCAN+U    0.116
HSE06       0.130

Classical Monte Carlo on the fitted couplings, without anisotropy, polymorph S1. Those that aren't determined keep the damped fit's own values. The order parameter m is the root of the spins' share in their strongest wavevector, and the other columns are the largest cell's. χ is from the net moment's mean square with nothing subtracted, so in a cell with a net moment it grows with the cell
T (K)  m, 320 spins  m, 1344 spins  m, 3840 spins  C (k_B a spin)  χ (μB/T a spin)  net moment / saturation  wavevector
1.03   0.651         0.704          0.617          0.87            0.0092           0.001                    0.5 0 0.333
1.37   0.623         0.473          0.406          1.13            0.00794          0.001                    0.5 0 0.333
1.82   0.597         0.414          0.390          0.86            0.00778          0.002                    0.5 0 0.333
2.25   0.511         0.457          0.359          1.08            0.00885          0.002                    0.5 0 0.333
2.99   0.539         0.357          0.286          1.15            0.00834          0.002                    0.5 0.125 0.833
3.97   0.535         0.340          0.280          0.95            0.0108           0.003                    0.5 0.125 0.167
5      0.541         0.332          0.256          0.97            0.00943          0.003                    0.5 0.125 0.833
6.52   0.495         0.326          0.230          0.98            0.01             0.003                    0.5 0.125 0

Peaks in that Monte Carlo, polymorph S1
spins  peak of m's variance (K)  maximum of smoothed C (K)  its height (k_B a spin)
320    1.84                      17.6                       1.11
1344   2.29                      1.37                       1.13
3840   2.76                      3.21                       1.13
peak of m's variance for 8 sets of couplings drawn from the fit's errors, each cooled through half as many temperatures, 320 spins (K): 3.38, 1.27, 1.93, 1.45, 1.38, 1.35, 1.91, 1.23
their standard deviation (K): 0.72
m at the lowest temperature (1.03 K), from the smallest cell to the largest: 0.651, 0.704, 0.617
the largest cell's strongest wavevector at the 15 temperatures below the peak: 0.5 0 0.333 at 10; 0.5 0 0 at 3; 0.5 0 0.5 at 1; 0.5 0.125 0.5 at 1
its highest m there: 0.617, too low to establish an order with one wavevector

The lowest order after its own relaxation in r²SCAN+U+D4, polymorph S1. A supercell has its own k-mesh, so this energy doesn't compare with the primitive cell's
state         atoms  volume (Å³ an atom)  space group  E (eV)         gap (eV)  moments (μB)
lowest order  68     12.452               C2           -166609.43957  3.087     Cr +2.43,-2.43,+2.43,-2.43,-2.43,+2.43,-2.43,+2.43 Pt +0.00,+0.00,-0.00,+0.00,-0.00,-0.00,+0.00,-0.00



Our DFT code, the lowest of the runs with spin–orbit coupling, polymorph S1. Fully relativistic potentials give this energy a zero of its own.
  R²SCAN+U gives a shell that isn't half full too little orbital moment, in an f shell by several times, so its orbital and total
  moments here are unreliable
Magnetization: |M| = 0.0000 μB,  M = (+0.0000, +0.0000, -0.0000) μB
E sigma→0 (E₀):  -166396.192321 eV
--- Hubbard shell moments (per corrected site; Tr N in electrons; μ in μ_B) ---
  shell 0 (Cr): Tr N=3.9410  μ_S=(+0.0001, +2.7827, -0.0000)  μ_L=(+0.0002, -0.0224, -0.0009)  μ=(+0.0002, +2.7603, -0.0010)
  shell 1 (Cr): Tr N=3.9410  μ_S=(+0.0001, -2.7827, -0.0000)  μ_L=(+0.0002, +0.0224, -0.0009)  μ=(+0.0002, -2.7602, -0.0010)
  shell 2 (Cr): Tr N=3.9404  μ_S=(+0.0000, +2.7831, -0.0001)  μ_L=(+0.0004, -0.0224, -0.0008)  μ=(+0.0004, +2.7607, -0.0009)
  shell 3 (Cr): Tr N=3.9404  μ_S=(+0.0000, -2.7831, -0.0001)  μ_L=(+0.0004, +0.0224, -0.0008)  μ=(+0.0004, -2.7607, -0.0009)
  shell 4 (Pt): Tr N=8.3855  μ_S=(+0.0029, +0.0018, -0.0029)  μ_L=(+0.0026, -0.0028, -0.0007)  μ=(+0.0055, -0.0010, -0.0036)
  (the other shells' lines are left out)



Our DFT code, high-frequency dielectric tensor by linear response in HSE06, polymorph S1, and the hybrid's share of exact exchange
  2.855    0.007   -0.040
  0.007    2.669   -0.000
 -0.040   -0.000    2.572
3 / trace = 3 / 8.096 = 0.371
Our DFT code warned that the k-mesh looks too coarse for this response.

On the structure relaxed in r2SCAN+EpsX+D4, polymorph S1 (68 atoms, C2, 12.193 Å³ an atom). The gaps are between the points of a coarse k-mesh, and so are upper limits
method and order                E (eV)         gap (eV)  net moment (μB)  moments (μB)
r2SCAN+EpsX+D4, lowest order    -166550.95197  6.147     0.0              Cr +2.44,-2.44,+2.44,-2.44,-2.44,+2.44,-2.44,+2.44 Pt +0.00,+0.00,-0.00,+0.00,-0.00,-0.00,+0.00,-0.00
r2SCAN+EpsX+D4, parallel spins  -166550.85446  5.867     24.0             Cr +2.44,+2.44,+2.44,+2.44,+2.44,+2.44,+2.44,+2.44 Pt +0.00,+0.00,+0.00,+0.00,+0.00,+0.00,+0.00,+0.00
HSE06+D4, lowest order          -166410.3986   3.522     0.0              Cr +2.41,-2.41,+2.41,-2.41,-2.41,+2.41,-2.41,+2.41 Pt +0.00,+0.00,-0.00,+0.00,-0.00,-0.00,+0.00,-0.00

The lowest order's own cell after that relaxation, and its moments over 0.3 μB, polymorph S1
a =   0.0001   7.5869   0.0000  (Å; length 7.587)
b =   0.5937  -3.7935  -8.8264  (Å; length 9.625)
c = -12.3819  -1.8968  -0.0002  (Å; length 12.526)
element  fractional position   moment (μB)
Cr       0.4997 0.2667 0.1740  +2.44
Cr       0.1462 0.7338 0.8258  -2.44
Cr       0.5151 0.7674 0.1742  +2.44
Cr       0.6608 0.2331 0.8256  -2.44
Cr       0.9997 0.2667 0.1740  -2.44
Cr       0.6462 0.7338 0.8258  +2.44
Cr       0.0151 0.7674 0.1742  -2.44
Cr       0.1608 0.2331 0.8256  +2.44

Starting structure, polymorph S2, as r²SCAN+rVV10 relaxed it
atoms  volume (Å³ an atom)
51     12.189

Our DFT code, linear response in r²SCAN+U, polymorph S2, in a first state, with U in = Cr 4.0 eV, Pt 4.0 eV, cell repeated 1×1×1
Crystal: 51 atoms, lattice volume = 621.649 Å³
Cr (atom 39 and its equivalents): n₀ = 3.9177, χ₀ = -0.1533 eV⁻¹, χ = -0.1053 eV⁻¹, U = 2.970 eV
Cr (atom 40 and its equivalents): n₀ = 3.9178, χ₀ = -0.1532 eV⁻¹, χ = -0.1053 eV⁻¹, U = 2.967 eV
Cr (atom 41 and its equivalents): n₀ = 3.9179, χ₀ = -0.1532 eV⁻¹, χ = -0.1053 eV⁻¹, U = 2.966 eV
Cr (atom 42 and its equivalents): n₀ = 3.9177, χ₀ = -0.1533 eV⁻¹, χ = -0.1053 eV⁻¹, U = 2.970 eV
Cr (atom 43 and its equivalents): n₀ = 3.9181, χ₀ = -0.1531 eV⁻¹, χ = -0.1053 eV⁻¹, U = 2.966 eV
Cr (atom 44 and its equivalents): n₀ = 3.9182, χ₀ = -0.1531 eV⁻¹, χ = -0.1053 eV⁻¹, U = 2.966 eV
Pt (atom 45 and its equivalents): n₀ = 8.4162, χ₀ = -0.1128 eV⁻¹, χ = -0.0857 eV⁻¹, U = 2.791 eV
Pt (atom 46 and its equivalents): n₀ = 8.4158, χ₀ = -0.1129 eV⁻¹, χ = -0.0858 eV⁻¹, U = 2.792 eV
(the other sites' lines are left out, though they count in each element's mean)

Our DFT code, linear response in r²SCAN+U, polymorph S2, in the lowest state of the search below, with U in = Cr 2.97 eV, Pt 2.79 eV, cell repeated 1×1×1
Crystal: 51 atoms, lattice volume = 621.649 Å³
Cr (atom 39 and its equivalents): n₀ = 3.9469, χ₀ = -0.1610 eV⁻¹, χ = -0.1086 eV⁻¹, U = 2.991 eV
Cr (atom 40 and its equivalents): n₀ = 3.9471, χ₀ = -0.1609 eV⁻¹, χ = -0.1086 eV⁻¹, U = 2.987 eV
Cr (atom 41 and its equivalents): n₀ = 3.9471, χ₀ = -0.1609 eV⁻¹, χ = -0.1086 eV⁻¹, U = 2.986 eV
Cr (atom 42 and its equivalents): n₀ = 3.9469, χ₀ = -0.1610 eV⁻¹, χ = -0.1086 eV⁻¹, U = 2.991 eV
Cr (atom 43 and its equivalents): n₀ = 3.9473, χ₀ = -0.1608 eV⁻¹, χ = -0.1086 eV⁻¹, U = 2.986 eV
Cr (atom 44 and its equivalents): n₀ = 3.9474, χ₀ = -0.1608 eV⁻¹, χ = -0.1086 eV⁻¹, U = 2.986 eV
Pt (atom 45 and its equivalents): n₀ = 8.4131, χ₀ = -0.1249 eV⁻¹, χ = -0.0926 eV⁻¹, U = 2.777 eV
Pt (atom 46 and its equivalents): n₀ = 8.4126, χ₀ = -0.1251 eV⁻¹, χ = -0.0927 eV⁻¹, U = 2.779 eV
(the other sites' lines are left out, though they count in each element's mean)

U by element, polymorph S2. The U used comes from the state before the last search, as the mean over that element's sites, and the last column is how far it moves when recalculated in that search's lowest state
element  U used (eV)  from             change (eV)
Cr       2.97         linear response  0.02
Pt       2.79         linear response  -0.01

Occupation-matrix control in r²SCAN+U, polymorph S2, Cr with 3 electrons: 12 of 12 starts converged, and the lowest 11 end within 1 meV an ion of each other
above lowest (eV an ion)  gap (eV)  moments (μB)
0.0000                    2.77      Cr |m| 2.42 to 2.42 Pt |m| 0.00 to 0.00

Occupation-matrix control in r²SCAN+U, polymorph S2, Pt with 8 electrons: 12 of 12 starts converged, and the lowest 12 end within 1 meV an ion of each other
above lowest (eV an ion)  gap (eV)  moments (μB)
0.0000                    2.77      Cr |m| 2.42 to 2.42 Pt |m| 0.00 to 0.00

U-ramping in r²SCAN+U, polymorph S2
share of U  E (eV)         gap (eV)
0           -124967.91534  1.659
0.1         -124966.44673  1.765
0.2         -124964.99392  1.871
0.4         -124962.13361  2.088
0.6         -124959.33079  2.311
0.8         -124956.58257  2.536
1           -124953.88657  2.771

The routes to the ground state at that U, polymorph S2. Each is named for its start, which the run is free to leave. The fillings tried have the nominal charge's count of electrons, or one within an electron of it. Where none of them beat the state that the search began with, an element's lowest filling is that state's
route                          E (eV)         gap (eV)  moments (μB)
lowest of all                  -124953.88658  2.77      Cr +2.42,+2.42,+2.42,+2.42,+2.42,+2.42 Pt +0.00,+0.00,+0.00,+0.00,+0.00,+0.00
each element's lowest filling  -124953.88657  2.771     Cr +2.42,+2.42,+2.42,+2.42,+2.42,+2.42 Pt +0.00,+0.00,+0.00,+0.00,+0.00,+0.00
Our code's search              -124953.88658  2.77      Cr +2.42,+2.42,+2.42,+2.42,+2.42,+2.42 Pt +0.00,+0.00,+0.00,+0.00,+0.00,+0.00
U-ramping                      -124953.88657  2.771     Cr +2.42,+2.42,+2.42,+2.42,+2.42,+2.42 Pt +0.00,+0.00,+0.00,+0.00,+0.00,+0.00

The state that goes on, after relaxation of the cell and atoms in r²SCAN+U+D4, polymorph S2
state      atoms  volume (Å³ an atom)  space group  E (eV)         gap (eV)  moments (μB)
filling 1  51     12.451               C2           -124957.25301  2.619     Cr +2.43,+2.43,+2.43,+2.43,+2.43,+2.43 Pt +0.00,+0.00,+0.00,+0.00,+0.00,+0.00

The primitive cell to which the supercells and wavevectors below refer, and its spins, polymorph S2
a =   0.0000   3.8413   0.0000  (Å; length 3.841)
b =  -3.6327  -0.0000  12.4111  (Å; length 12.932)
c =  13.3242   1.9207  -0.0179  (Å; length 13.462)
element  fractional position   moment (μB)
Cr       0.4763 0.3265 0.4531  +2.43
Cr       0.6129 0.6745 0.2143  +2.43
Cr       0.8268 0.3254 0.7861  +2.43
Cr       0.9294 0.6733 0.5473  +2.43
Cr       0.1253 0.3254 0.1193  +2.43
Cr       0.2447 0.6743 0.8809  +2.43

Collinear spin orders in r²SCAN+U, polymorph S2: the lowest 14 of 32, each against parallel spins in its own supercell (rows of the matrix on the primitive cell)
supercell    spins         above parallel (meV a primitive cell)  gap (eV)
101/010/002  uddduuduuudd  -77.497                                3.08
101/010/002  uuuudddddduu  -77.495                                3.09
101/010/002  uududddduduu  -77.438                                3.08
101/011/002  uudddudduuud  -77.420                                3.08
101/010/002  uuduuddduddu  -77.359                                3.09
101/010/002  uudddudduuud  -77.358                                3.09
101/011/002  uuuududdddud  -77.356                                3.09
101/010/002  uuuududdddud  -77.294                                3.09
101/011/002  uudduddduudu  -77.287                                3.09
101/010/002  uudduddduudu  -77.224                                3.09
101/010/002  udduuuduuddd  -77.157                                3.09
101/011/002  udduuuduuddd  -77.106                                3.09
101/010/002  udduddduuduu  -77.045                                3.09
101/010/002  udududdududu  -77.017                                3.09

The order that is called the lowest from here on, polymorph S2
uddduuduuudd in 101/010/002

Heisenberg fit, E = −Σ J s·s′ over pairs of unit spins within 8.75 Å, polymorph S2: 32 orders, rms energy 54.638 meV, rms miss of an order that is left out 0.089 meV
pair   distance (Å)  pairs a cell  J (meV)         error (meV)
Cr–Cr  3.84–3.84     6             -6.547          0.003
Cr–Cr  4.68–4.71     4             0.048           0.007
Cr–Cr  4.79–4.81     8             0.078           0.007
Cr–Cr  4.86–4.89     6             0.059           0.008
Cr–Cr  6.18–6.21     6             0.033           0.004
Cr–Cr  7.10–7.10     2             -0.035          0.012
Cr–Cr  7.17–7.19     4             0.028           0.009
Cr–Cr  7.22–7.26     8             -0.014          0.006
Cr–Cr  7.29–7.33     14            0.008           0.003
Cr–Cr  7.38–7.38     2             -0.026          0.012
Cr–Cr  7.68–7.68     6             not determined
Cr–Cr  8.12–8.13     3             -0.004          0.006

Our DFT code, HSE06, polymorph S2, the lowest order, run in supercell 101/010/002
Crystal: 102 atoms, lattice volume = 1269.958 Å³
Magnetization: 0.0000 μB (450.0000 up, 450.0000 down)
Absolute magnetization: 37.5011 μB (∫|ρ↑−ρ↓|, with the PAW one-centre terms)
E sigma→0 (E₀):  -249601.537025 eV

Our DFT code, HSE06, polymorph S2, a rival (uuuudddddduu in 101/010/002), run in supercell 101/010/002
Crystal: 102 atoms, lattice volume = 1269.958 Å³
Magnetization: 0.0000 μB (450.0000 up, 450.0000 down)
Absolute magnetization: 37.5017 μB (∫|ρ↑−ρ↓|, with the PAW one-centre terms)
E sigma→0 (E₀):  -249601.537030 eV

That rival above the lowest order, polymorph S2. It is the closest among the orders that fit one supercell with the lowest, kept their moments before the hybrid and differ from it in the fitted pairs' alignments. The hybrid's difference is rounded to a hundredth of a meV
functional  meV a primitive cell
r²SCAN+U    0.003
HSE06       -0.000

Classical Monte Carlo on the fitted couplings, without anisotropy, polymorph S2. Those that aren't determined keep the damped fit's own values. The order parameter m is the root of the spins' share in their strongest wavevector, and the other columns are the largest cell's. χ is from the net moment's mean square with nothing subtracted, so in a cell with a net moment it grows with the cell
T (K)  m, 240 spins  m, 1344 spins  m, 4320 spins  C (k_B a spin)  χ (μB/T a spin)  net moment / saturation  wavevector
1.06   0.622         0.434          0.349          0.89            0.00847          0.001                    0.5 0.5 0.5
1.41   0.570         0.420          0.316          1.06            0.00928          0.001                    0.5 0.167 0.667
1.87   0.597         0.404          0.306          1.15            0.0082           0.002                    0.5 0.333 0.5
2.31   0.566         0.412          0.308          1.00            0.00934          0.002                    0.5 0.333 0
3.07   0.595         0.401          0.297          1.03            0.00893          0.002                    0.5 0.167 0.167
4.07   0.570         0.395          0.269          1.02            0.00914          0.002                    0.5 0.333 0.167
5.04   0.559         0.382          0.269          0.98            0.00894          0.003                    0.5 0.167 0.833

Peaks in that Monte Carlo, polymorph S2
spins  peak of m's variance (K)  maximum of smoothed C (K)  its height (k_B a spin)
240    1.1                       2.15                       1.06
1344   2.11                      14.6                       1.10
4320   2.21                      3.54                       1.15
peak of m's variance for 8 sets of couplings drawn from the fit's errors, each cooled through half as many temperatures, 240 spins (K): 1.38, 2.92, 2.98, 1.2, 1.21, 2.87, 2.91, 3.45
their standard deviation (K): 0.93
m at the lowest temperature (1.06 K), from the smallest cell to the largest: 0.622, 0.434, 0.349
the largest cell's strongest wavevector at the 12 temperatures below the peak: 0.5 0.5 0.5 at 3; 0.5 0.333 0.833 at 2; 0.5 0.333 0.5 at 2; 0.5 0.167 0 at 1; others at 4
its highest m there: 0.349, too low to establish an order with one wavevector

The lowest order after its own relaxation in r²SCAN+U+D4, polymorph S2. A supercell has its own k-mesh, so this energy doesn't compare with the primitive cell's
state         atoms  volume (Å³ an atom)  space group  E (eV)         gap (eV)  moments (μB)
lowest order  102    12.442               C2           -249914.66337  3.091     Cr |m| 2.43 to 2.43 Pt |m| 0.00 to 0.00



Our DFT code, the lowest of the runs with spin–orbit coupling, polymorph S2. Fully relativistic potentials give this energy a zero of its own.
  R²SCAN+U gives a shell that isn't half full too little orbital moment, in an f shell by several times, so its orbital and total
  moments here are unreliable
Magnetization: |M| = 0.0000 μB,  M = (-0.0000, -0.0000, -0.0000) μB
E sigma→0 (E₀):  -249594.786827 eV
--- Hubbard shell moments (per corrected site; Tr N in electrons; μ in μ_B) ---
  shell 0 (Cr): Tr N=3.9435  μ_S=(-0.1388, +2.5439, +1.1143)  μ_L=(+0.0020, -0.0207, -0.0110)  μ=(-0.1368, +2.5231, +1.1033)
  shell 1 (Cr): Tr N=3.9437  μ_S=(+0.1390, -2.5441, -1.1142)  μ_L=(-0.0007, +0.0203, +0.0114)  μ=(+0.1384, -2.5238, -1.1028)
  shell 2 (Cr): Tr N=3.9436  μ_S=(+0.1389, -2.5441, -1.1143)  μ_L=(-0.0021, +0.0205, +0.0109)  μ=(+0.1368, -2.5236, -1.1034)
  shell 3 (Cr): Tr N=3.9435  μ_S=(+0.1391, -2.5440, -1.1142)  μ_L=(-0.0007, +0.0201, +0.0113)  μ=(+0.1384, -2.5239, -1.1029)
  shell 4 (Cr): Tr N=3.9439  μ_S=(-0.1389, +2.5436, +1.1141)  μ_L=(+0.0022, -0.0208, -0.0110)  μ=(-0.1368, +2.5228, +1.1031)
  (the other shells' lines are left out)



